# Phonons of SbBr4 in DFT: Rb3Sb5Br28

Calculated with VASP (r²SCAN+rVV10) and phonopy.

## The displacements

| Run | Atom | Displacement (Å) | Energy above the undisplaced cell (meV) | Restoring force over displacement (eV/Å²) | Electronic steps |
| --- | --- | --- | --- | --- | --- |
| 1 | Br 1 | 0.0162 0.0048 0.0106 | 1.08 | 7.909 | 11 |
| 2 | Br 1 | 0.0051 −0.0163 −0.0104 | 0.30 | 2.606 | 11 |
| 3 | Br 1 | −0.0003 0.0174 −0.0099 | 0.89 | 2.611 | 11 |
| 4 | Br 6 | 0.0162 0.0048 0.0106 | 0.44 | 2.052 | 11 |
| 5 | Br 6 | 0.0051 −0.0163 −0.0104 | 0.73 | 1.380 | 11 |
| 6 | Br 6 | −0.0003 0.0174 −0.0099 | 1.32 | 5.633 | 12 |
| 7 | Br 16 | 0.0162 0.0048 0.0106 | −4.26 | 9.056 | 11 |
| 8 | Br 16 | 0.0051 −0.0163 −0.0104 | 1.89 | 2.014 | 11 |
| 9 | Br 16 | −0.0003 0.0174 −0.0099 | −0.35 | 1.590 | 11 |
| 10 | Br 26 | 0.0162 0.0048 0.0106 | 1.06 | 3.316 | 11 |
| 11 | Br 26 | 0.0051 −0.0163 −0.0104 | 1.83 | 7.022 | 11 |
| 12 | Br 26 | −0.0003 0.0174 −0.0099 | −1.08 | 3.604 | 11 |
| 13 | Sb 41 | 0.0162 0.0048 0.0106 | 2.34 | 9.056 | 11 |
| 14 | Sb 41 | 0.0051 −0.0163 −0.0104 | −0.47 | 6.788 | 11 |
| 15 | Sb 41 | −0.0003 0.0174 −0.0099 | 2.57 | 8.844 | 12 |
| 16 | Br 1 | −0.0162 −0.0048 −0.0106 | 2.17 | 8.391 | 11 |
| 17 | Br 1 | −0.0051 0.0163 0.0104 | 0.75 | 2.642 | 11 |
| 18 | Br 1 | 0.0003 −0.0174 0.0099 | 0.16 | 2.613 | 11 |
| 19 | Br 6 | −0.0162 −0.0048 −0.0106 | 0.37 | 1.985 | 11 |
| 20 | Br 6 | −0.0051 0.0163 0.0104 | −0.16 | 1.465 | 11 |
| 21 | Br 6 | 0.0003 −0.0174 0.0099 | 0.92 | 5.521 | 11 |
| 22 | Br 16 | −0.0162 −0.0048 −0.0106 | 8.05 | 9.912 | 11 |
| 23 | Br 16 | −0.0051 0.0163 0.0104 | −1.07 | 2.090 | 11 |
| 24 | Br 16 | 0.0003 −0.0174 0.0099 | 0.99 | 1.569 | 11 |
| 25 | Br 26 | −0.0162 −0.0048 −0.0106 | 0.26 | 3.256 | 11 |
| 26 | Br 26 | −0.0051 0.0163 0.0104 | 0.91 | 6.722 | 12 |
| 27 | Br 26 | 0.0003 −0.0174 0.0099 | 2.54 | 3.677 | 10 |
| 28 | Sb 41 | −0.0162 −0.0048 −0.0106 | 1.24 | 8.805 | 12 |
| 29 | Sb 41 | −0.0051 0.0163 0.0104 | 3.25 | 7.193 | 11 |
| 30 | Sb 41 | 0.0003 −0.0174 0.0099 | 1.03 | 9.161 | 10 |

## The run that the report quotes

```
DAV:   5    -0.803477570863E+03   -0.91339E-04   -0.42185E-03  1008   0.387E-01    0.685E-02
DAV:   6    -0.803477686973E+03   -0.11611E-03   -0.44798E-04   880   0.193E-01    0.476E-02
DAV:   7    -0.803477610631E+03    0.76342E-04   -0.15502E-04   920   0.623E-02    0.112E-02
DAV:   8    -0.803477633748E+03   -0.23117E-04   -0.17122E-05   656   0.413E-02    0.922E-03
DAV:   9    -0.803477623456E+03    0.10292E-04   -0.89108E-06   432   0.213E-02    0.229E-03
DAV:  10    -0.803477625901E+03   -0.24441E-05   -0.14569E-06   320   0.191E-02    0.753E-04
DAV:  11    -0.803477625571E+03    0.32905E-06   -0.10859E-06   296   0.129E-02
   1 F= -.80347763E+03 E0= -.80347763E+03  d E =-.454868E-28
```

```
  FREE ENERGIE OF THE ION-ELECTRON SYSTEM (eV)
  ---------------------------------------------------
  free  energy   TOTEN  =      -803.47762557 eV

  energy  without entropy=     -803.47762557  energy(sigma->0) =     -803.47762557
 POSITION                                       TOTAL-FORCE (eV/Angst)
 -----------------------------------------------------------------------------------
      8.57434      4.00333     -8.49222         0.025398     -0.013115      0.010231
      2.87856     -0.29281     -1.94951         0.030031     -0.014536      0.013679
     10.02353     -0.28387     -1.97481         0.024781     -0.011509      0.011985
      4.12918      6.92635     -1.99141         0.028506     -0.013981      0.012645
     11.27414      6.93529     -2.01670         0.026480     -0.013636      0.011371
      3.66218     -3.92556     -7.89767        -0.019432      0.004778      0.026262
      7.61260      6.22556     -1.46405        -0.019826      0.003993      0.026332
      4.91280      3.29360     -7.93957        -0.019175      0.005001      0.024889
      9.06178      1.93836      5.05336        -0.021321      0.003369      0.027585
      6.36198     -0.99360     -1.42215        -0.020698      0.004009      0.026972
      3.77896      2.36671    -11.62138         0.019916     -0.004833     -0.026147
      7.92795      1.01148      1.37156         0.018440     -0.004361     -0.025913
      5.22815     -1.92048     -5.10396         0.020215     -0.003801     -0.026755
      9.17857      8.23063      1.32966         0.022079     -0.002516     -0.027799
      6.47877      5.29867     -5.14586         0.018304     -0.005876     -0.023771
      5.15434      3.96828      0.52932         0.434354      0.167767      0.205932
      2.47077      1.04116     -5.93557         0.270112      0.105762      0.109170
      9.61573      1.05011     -5.96087         0.270904      0.106049      0.110458
      3.72138      8.26032     -5.97747         0.271092      0.105737      0.110489
     11.06492     -3.23709      0.55655         0.269274      0.105305      0.110620
      8.71157     -2.62127     -4.57661        -0.030548      0.013068     -0.013779
      2.81722      4.58894     -4.59321        -0.025971      0.013762     -0.011797
      9.96219      4.59788     -4.61851        -0.026622      0.013639     -0.011648
      4.26640      0.30175      1.92421        -0.028870      0.013727     -0.012904
      1.56660     -2.63021     -4.55131        -0.025597      0.011921     -0.011916
      6.51207     -4.68151     -2.04575        -0.002454      0.065511     -0.065462
      0.61773      2.52871     -2.06235        -0.005887      0.060155     -0.065089
      7.76269      2.53765     -2.08765        -0.002856      0.069203     -0.064456
      5.06289     -0.39431     -8.56316        -0.002469      0.067273     -0.064849
      9.01331      9.75680     -2.12954        -0.002557      0.067021     -0.065515
      7.77786      4.69939      1.99515        -0.000606     -0.056037      0.065210
      5.07806      1.76743     -4.48037         0.002719     -0.065907      0.065560
     12.22302      1.77637     -4.50567         0.002709     -0.066350      0.065098
      6.32867      8.98658     -4.52227         0.002376     -0.066607      0.064964
      3.82744     -5.45173     -4.43847         0.003272     -0.068637      0.064505
      9.11936     -3.95524     -0.59055        -0.270177     -0.105755     -0.108938
      3.22501      3.25497     -0.60715        -0.422106     -0.162620     -0.198473
     10.36998      3.26391     -0.63244        -0.269516     -0.105532     -0.110673
      7.67018      0.33195     -7.10796        -0.270932     -0.105270     -0.110863
      1.77583      7.54217     -7.12456        -0.270935     -0.106019     -0.110751
      6.54110     -7.07357     -3.12530         0.020057     -0.074960     -0.042804
     10.49152      3.07755      3.30832         0.013052     -0.058944     -0.052106
      7.79172      0.14559     -3.16720         0.024508     -0.075801     -0.050677
      1.89737      7.35580     -3.18380         0.019271     -0.072829     -0.052765
      9.04233      7.36474     -3.20910         0.021614     -0.072338     -0.050425
     10.94338     -3.05072     -3.38421        -0.015986      0.050411      0.046448
      5.04903      4.15949     -3.40081        -0.020444      0.073997      0.041598
      2.34923      1.22753     -9.87633        -0.022380      0.071388      0.051840
      6.29965     11.37865     -3.44271        -0.019268      0.074035      0.051724
      3.79842     -3.05966     -3.35891        -0.022833      0.074889      0.050707
 -----------------------------------------------------------------------------------
    total drift:                               -0.000246     -0.000393      0.000238
```

## Frequencies at the wave vectors that the supercell holds, in THz

(−0.200, −0.400, 0.200): 0.65 0.79 0.98 1.04 1.13 1.25 1.32 1.40 1.62 1.77 1.81 1.91 1.97 2.16 2.23 2.42 2.55 2.77 2.82 2.88 3.06 3.49 3.56 5.16 5.77 6.40 6.56 6.81 7.15 7.57

(−0.400, 0.200, 0.400): 0.74 0.82 1.01 1.07 1.18 1.36 1.43 1.54 1.64 1.66 1.75 1.85 2.07 2.19 2.24 2.40 2.54 2.74 2.83 3.00 3.07 3.40 3.57 5.38 5.61 6.42 6.72 6.83 6.97 7.70
